# A search for the full decomposition for S10: K4TaNbVSbO12

Its self-consistent runs, the preliminary ones and those for corrections included. Energies and band edges depend on the cutoff and k-points, and different programs and functionals share no zero
| Program | Functional | Cutoff (eV) | Cell | Å³/atom | k-points | Energy (eV) | Pressure (GPa) | Largest force (eV/Å) |
| --- | --- | --- | --- | --- | --- | --- | --- | --- |
| VASP | r2scan+rvv10 (spin) | 500 | K1Nb1O3 | 13.095 | 16 | −65.56003 |  | 0.2388 |
| VASP | r2scan+rvv10 | 600 | K1Nb1O3 | 12.877 | 12 | −65.57891 | 0.092 | 0.0191 |
| VASP | r2scan+rvv10 | 600 | K1Nb1O3 | 12.877 | 58 | −65.58123 | 0.086 | 0.0523 |
| VASP | r2scan+rvv10 (spin) | 500 | K12Sb12O36 | 14.912 | 4 | −719.39823 |  | 0.0498 |
| VASP | r2scan+rvv10 | 600 | K12Sb12O36 | 14.711 | 2 | −719.47363 | 0.028 | 0.0073 |
| VASP | r2scan+rvv10 | 600 | K12Sb12O36 | 14.711 | 6 | −719.48743 | −0.072 | 0.0044 |
| VASP | r2scan+rvv10 (spin) | 500 | K1Ta1O3 | 12.738 | 10 | −91.10489 |  | 0.0000 |
| VASP | r2scan+rvv10 | 600 | K1Ta1O3 | 12.627 | 8 | −91.10720 | 0.061 | 0.0000 |
| VASP | r2scan+rvv10 | 600 | K1Ta1O3 | 12.627 | 28 | −91.11709 | 0.030 | 0.0000 |
| VASP | r2scan+rvv10 (spin) | 500 | K4V4O12 | 15.663 | 8 | −216.45927 |  | 0.6091 |
| VASP | r2scan+rvv10 | 600 | K4V4O12 | 15.178 | 6 | −216.59901 | −0.028 | 0.0071 |
| VASP | r2scan+rvv10 | 600 | K4V4O12 | 15.178 | 22 | −216.59819 | −0.026 | 0.0101 |
| VASP | r2scan+rvv10 (spin) | 500 | K6Sb2 | 43.345 | 6 | −103.96281 |  | 0.0099 |
| VASP | r2scan+rvv10 | 600 | K6Sb2 | 41.896 | 6 | −103.99236 | 0.004 | 0.0092 |
| VASP | r2scan+rvv10 | 600 | K6Sb2 | 41.896 | 10 | −104.01943 | 0.024 | 0.0009 |
| VASP | r2scan+rvv10 (spin) | 500 | Ta3Nb13 | 18.201 | 8 | −489.02078 |  | 0.1982 |
| VASP | r2scan+rvv10 | 600 | Ta3Nb13 | 17.895 | 12 | −489.72935 | −0.051 | 0.0108 |
| VASP | r2scan+rvv10 (spin) | 500 | Ta3Nb13 | 17.895 | 24 | −488.94438 |  | 0.0301 |
| VASP | r2scan+rvv10 | 500 | Ta3Nb13 | 17.895 | 24 | −488.94438 |  | 0.0290 |
| VASP | r2scan+rvv10 | 600 | Ta3Nb13 | 17.895 | 34 | −489.20437 | 0.449 | 0.0362 |
| VASP | r2scan+rvv10 (spin) | 500 | Ta4Nb6 | 18.200 | 13 | −358.33100 |  | 0.1166 |
| VASP | r2scan+rvv10 | 600 | Ta4Nb6 | 17.813 | 18 | −358.65552 | 0.057 | 0.0107 |
| VASP | r2scan+rvv10 (spin) | 500 | Ta4Nb6 | 17.813 | 44 | −358.34426 |  | 0.1202 |
| VASP | r2scan+rvv10 | 500 | Ta4Nb6 | 17.813 | 44 | −358.34426 |  | 0.1204 |
| VASP | r2scan+rvv10 | 600 | Ta4Nb6 | 17.813 | 80 | −358.48276 | 0.919 | 0.0877 |
| VASP | r2scan+rvv10 | 600 | Ta4Nb6 | 17.905 | 80 | −358.49846 | −0.091 | 0.0082 |
| VASP | r2scan+rvv10 (spin) | 500 | Ta2V4 | 14.876 | 8 | −165.28642 |  | 0.0000 |
| VASP | r2scan+rvv10 (spin) | 600 | Ta2V4 | 14.814 | 10 | −165.38000 | 0.073 | 0.0000 |
| VASP | r2scan+rvv10 (spin) | 600 | Ta2V4 | 14.820 | 10 | −165.37960 | −0.022 | 0.0000 |
| VASP | r2scan+rvv10 | 500 | Ta2V4 | 14.814 | 20 | −165.30993 |  | 0.0000 |
| VASP | r2scan+rvv10 (spin) | 500 | Ta2V4 | 14.814 | 20 | −165.30998 |  | 0.0000 |
| VASP | r2scan+rvv10 (spin) | 500 | Ta2V4 | 14.814 | 20 | −165.31020 |  | 0.0000 |
| VASP | r2scan+rvv10 (spin) | 500 | Ta2V4 | 14.814 | 40 | −165.30983 |  | 0.0000 |
| VASP | r2scan+rvv10 (spin) | 500 | Ta4V8 | 14.814 | 32 | −330.61939 |  | 0.0020 |
| VASP | r2scan+rvv10 (spin) | 500 | Ta2V4 | 14.814 | 22 | −165.30974 |  | 0.0000 |
| VASP | r2scan+rvv10 (spin) | 500 | Ta2V4 | 14.814 | 22 | −165.30983 |  | 0.0000 |
| VASP | r2scan+rvv10 (spin) | 600 | Ta2V4 | 14.814 | 29 | −165.37267 | −0.095 | 0.0000 |
| VASP | r2scan+rvv10 (spin) | 500 | Ta1Nb10 | 18.239 | 9 | −309.77153 |  | 0.0771 |
| VASP | r2scan+rvv10 | 600 | Ta1Nb10 | 17.905 | 20 | −310.05270 | 0.014 | 0.0047 |
| VASP | r2scan+rvv10 (spin) | 500 | Ta1Nb10 | 17.905 | 43 | −309.81942 |  | 0.0309 |
| VASP | r2scan+rvv10 | 500 | Ta1Nb10 | 17.905 | 43 | −309.81941 |  | 0.0282 |
| VASP | r2scan+rvv10 | 600 | Ta1Nb10 | 17.905 | 69 | −309.99301 | 0.088 | 0.0308 |
| VASP | r2scan+rvv10 (spin) | 500 | Nb1Ta2 | 18.214 | 19 | −127.36848 |  | 0.0071 |
| VASP | r2scan+rvv10 | 600 | Nb1Ta2 | 17.855 | 27 | −127.37580 | −0.091 | 0.0052 |
| VASP | r2scan+rvv10 (spin) | 500 | Nb1Ta2 | 17.855 | 64 | −127.34321 |  | 0.0621 |
| VASP | r2scan+rvv10 | 500 | Nb1Ta2 | 17.855 | 64 | −127.34321 |  | 0.0618 |
| VASP | r2scan+rvv10 | 600 | Nb1Ta2 | 17.855 | 255 | −127.37674 | 0.386 | 0.1069 |
| VASP | r2scan+rvv10 | 600 | Nb1Ta2 | 17.896 | 255 | −127.38081 | −0.070 | 0.0041 |
| VASP | r2scan+rvv10 (spin) | 500 | Nb1V4Ta1 | 14.980 | 8 | −140.25991 |  | 0.0267 |
| VASP | r2scan+rvv10 (spin) | 600 | Nb1V4Ta1 | 14.895 | 10 | −140.36988 | 0.077 | 0.0034 |
| VASP | r2scan+rvv10 | 500 | Nb1V4Ta1 | 14.895 | 20 | −140.29079 |  | 0.0069 |
| VASP | r2scan+rvv10 (spin) | 500 | Nb1V4Ta1 | 14.895 | 20 | −140.29088 |  | 0.0043 |
| VASP | r2scan+rvv10 (spin) | 500 | Nb1V4Ta1 | 14.895 | 20 | −140.29102 |  | 0.0044 |
| VASP | r2scan+rvv10 (spin) | 500 | Nb1V4Ta1 | 14.895 | 40 | −140.28997 |  | 0.0046 |
| VASP | r2scan+rvv10 (spin) | 500 | Nb2V8Ta2 | 14.895 | 32 | −280.57682 |  | 0.0115 |
| VASP | r2scan+rvv10 (spin) | 500 | Nb1V4Ta1 | 14.895 | 22 | −140.28887 |  | 0.0060 |
| VASP | r2scan+rvv10 (spin) | 500 | Nb1V4Ta1 | 14.895 | 22 | −140.28959 |  | 0.0059 |
| VASP | r2scan+rvv10 (spin) | 600 | Nb1V4Ta1 | 14.895 | 29 | −140.35342 | −0.015 | 0.0042 |
